# A search for the first decomposition for S1: Be3V3Cu2IO12

Its self-consistent runs, the preliminary ones and those for corrections included. Energies and band edges depend on the cutoff and k-points, and different programs and functionals share no zero
| Program | Functional | Cutoff (eV) | Cell | Å³/atom | k-points | Energy (eV) | Pressure (GPa) | Largest force (eV/Å) |
| --- | --- | --- | --- | --- | --- | --- | --- | --- |
| VASP | r2scan+rvv10 (spin) | 500 | Be2O2 | 6.847 | 24 | −32.26271 |  | 0.0221 |
| VASP | r2scan+rvv10 | 600 | Be2O2 | 6.851 | 21 | −32.26701 | −0.002 | 0.0005 |
| VASP | r2scan+rvv10 | 600 | Be2O2 | 6.851 | 64 | −32.26726 | −0.002 | 0.0002 |
| VASP | r2scan+rvv10 (spin) | 500 | Cu5I7 | 30.752 | 8 | −225.59330 |  | 0.0326 |
| VASP | r2scan+rvv10 | 600 | Cu5I7 | 29.377 | 11 | −225.70404 | 0.020 | 0.0040 |
| VASP | r2scan+rvv10 (spin) | 500 | Cu5I7 | 29.377 | 18 | −225.70570 |  | 0.0212 |
| VASP | r2scan+rvv10 | 500 | Cu5I7 | 29.377 | 18 | −225.70570 |  | 0.0212 |
| VASP | r2scan+rvv10 (spin) | 500 | Cu5I7 | 29.377 | 18 | −225.70570 |  | 0.0211 |
| VASP | r2scan+rvv10 (spin) | 500 | Cu5I7 | 29.377 | 26 | −225.70362 |  | 0.0224 |
| VASP | r2scan+rvv10 (spin) | 500 | Cu5I7 | 29.377 | 18 | −225.70570 |  | 0.0213 |
| VASP | r2scan+rvv10 | 600 | Cu5I7 | 29.377 | 50 | −225.67132 | −0.054 | 0.0171 |
| VASP | r2scan+rvv10 (spin) | 500 | V2Cu1O6 | 10.893 | 31 | −96.20524 |  | 0.5282 |
| VASP | r2scan+rvv10 (spin) | 600 | V2Cu1O6 | 10.672 | 31 | −96.25779 | 0.059 | 0.0121 |
| VASP | r2scan+rvv10 (spin) | 600 | V2Cu1O6 | 10.672 | 148 | −96.25689 | 0.232 | 0.0130 |
| VASP | r2scan+rvv10 | 500 | V2Cu1O6 | 10.672 | 58 | −95.91132 |  | 0.3568 |
| VASP | r2scan+rvv10 (spin) | 500 | V2Cu1O6 | 10.672 | 58 | −96.22369 |  | 0.0235 |
| VASP | r2scan+rvv10 (spin) | 500 | V4Cu2O12 | 10.672 | 30 | −192.45798 |  | 0.0434 |
| VASP | r2scan+rvv10 (spin) | 500 | V4Cu2O12 | 10.672 | 31 | −192.47181 |  | 0.0433 |
| VASP | r2scan+rvv10 (spin) | 500 | V2Cu1O6 | 10.672 | 61 | −96.22384 |  | 0.0229 |
| VASP | r2scan+rvv10 (spin) | 600 | V4Cu2O12 | 10.672 | 62 | −192.53384 | 0.183 | 0.0556 |
| VASP | r2scan+rvv10 (spin) | 500 | Cu3I4 | 29.843 | 4 | −130.52429 |  | 0.0013 |
| VASP | r2scan+rvv10 | 600 | Cu3I4 | 29.058 | 8 | −130.57113 | −0.020 | 0.0065 |
| VASP | r2scan+rvv10 (spin) | 500 | Cu3I4 | 29.058 | 10 | −130.52434 |  | 0.0029 |
| VASP | r2scan+rvv10 | 500 | Cu3I4 | 29.058 | 10 | −130.52428 |  | 0.0025 |
| VASP | r2scan+rvv10 (spin) | 500 | Cu3I4 | 29.058 | 18 | −130.52384 |  | 0.0033 |
| VASP | r2scan+rvv10 (spin) | 500 | Cu6I8 | 29.058 | 13 | −261.07779 |  | 0.0092 |
| VASP | r2scan+rvv10 | 500 | Cu3I4 | 29.058 | 14 | −130.53471 |  | 0.0089 |
| VASP | r2scan+rvv10 | 600 | Cu3I4 | 29.058 | 19 | −130.52754 | 0.071 | 0.0033 |
| VASP | r2scan+rvv10 (spin) | 500 | V2O4 | 9.779 | 15 | −70.80992 |  | 0.0001 |
| VASP | r2scan+rvv10 (spin) | 600 | V2O4 | 9.656 | 24 | −70.82915 | 0.282 | 0.0129 |
| VASP | r2scan+rvv10 | 500 | V2O4 | 9.656 | 36 | −70.33132 |  | 0.1467 |
| VASP | r2scan+rvv10 (spin) | 500 | V2O4 | 9.656 | 36 | −70.79242 |  | 0.0370 |
| VASP | r2scan+rvv10 (spin) | 500 | V2O4 | 9.656 | 36 | −70.51815 |  | 0.0458 |
| VASP | r2scan+rvv10 (spin) | 500 | V4O8 | 9.656 | 20 | −141.09205 |  | 0.5482 |
| VASP | r2scan+rvv10 (spin) | 500 | V4O8 | 9.656 | 28 | −141.24444 |  | 0.0795 |
| VASP | r2scan+rvv10 (spin) | 500 | V4O8 | 9.656 | 18 | −141.09711 |  | 0.5008 |
| VASP | r2scan+rvv10 (spin) | 500 | V2O4 | 9.656 | 36 | −70.79461 |  | 0.0437 |
| VASP | r2scan+rvv10 (spin) | 600 | V4O8 | 9.644 | 15 | −141.08277 | 0.127 | 0.0153 |
| VASP | r2scan+rvv10 (spin) | 600 | V2O4 | 9.656 | 90 | −70.82967 | 0.249 | 0.0399 |
| VASP | r2scan+rvv10 (spin) | 600 | V4O8 | 9.644 | 50 | −141.08183 | 0.182 | 0.0184 |
| VASP | r2scan+rvv10 (spin) | 600 | V4O8 | 9.704 | 15 | −141.38360 | 0.296 | 0.0314 |
| VASP | r2scan+rvv10 (spin) | 600 | V4O8 | 9.704 | 30 | −141.38598 | 0.300 | 0.0271 |
| VASP | r2scan+rvv10 (spin) | 500 | V2Cu2O6 | 9.872 | 14 | −106.99961 |  | 0.2339 |
| VASP | r2scan+rvv10 | 600 | V2Cu2O6 | 9.734 | 14 | −107.05013 | 0.247 | 0.0099 |
| VASP | r2scan+rvv10 | 600 | V2Cu2O6 | 9.734 | 40 | −107.05053 | 0.064 | 0.0083 |
| VASP | r2scan+rvv10 (spin) | 500 | V2Cu2O6 | 9.734 | 18 | −107.01911 |  | 0.0177 |
| VASP | r2scan+rvv10 | 500 | V2Cu2O6 | 9.734 | 18 | −107.01911 |  | 0.0171 |
| VASP | r2scan+rvv10 (spin) | 500 | Cu4I4 | 27.271 | 10 | −140.93732 |  | 0.0447 |
| VASP | r2scan+rvv10 | 600 | Cu4I4 | 26.358 | 8 | −140.91801 | 0.022 | 0.0072 |
| VASP | r2scan+rvv10 | 600 | Cu4I4 | 26.358 | 20 | −140.98512 | −0.248 | 0.0114 |
